# A search under pressure: Li2Pb3XeO9

DFT here is VASP in r²SCAN+rVV10.

S1998 at 20 GPa, as DFT relaxed it:
Cm; a 12.889, b 3.366, c 8.685, α 90.0, β 115.7, γ 90.0
Li 2a 0.263 0.000 0.050
Li 2a 0.598 0.500 0.781
Pb 2a 0.665 0.500 0.399
Pb 2a 0.793 0.000 0.779
Pb 2a 0.052 0.500 0.020
Xe 2a 0.462 0.000 0.532
O 2a 0.679 0.500 0.652
O 2a 0.479 0.500 0.846
O 2a 0.676 0.000 0.907
O 2a 0.276 0.500 0.515
O 2a 0.404 0.500 0.182
O 2a 0.865 0.500 0.950
O 2a 0.553 0.000 0.275
O 2a 0.166 0.000 0.156
O 2a 0.331 0.500 0.238
Li has 4 O at 1.83–2.10 Å; Pb has 6 or 7 O at 2.12–2.23 Å; O–O contacts of 1.22 Å.

VASP's OSZICAR for S1998 at 20 GPa, and the stress from its OUTCAR, to which the script adds a correction for the finite basis (the Pulay stress):
       N       E                     dE             d eps       ncg     rms          rms(c)
DAV:   1     0.228657921953E+04    0.22866E+04   -0.60419E+04 18320   0.273E+03
DAV:   2     0.399706968707E+03   -0.18869E+04   -0.17226E+04 16322   0.111E+03
DAV:   3    -0.190383768662E+03   -0.59009E+03   -0.54845E+03 17104   0.544E+02
DAV:   4    -0.305069115136E+03   -0.11469E+03   -0.11144E+03 23648   0.320E+02
DAV:   5    -0.311070398050E+03   -0.60013E+01   -0.59534E+01 24488   0.722E+01
DAV:   6    -0.311212822847E+03   -0.14242E+00   -0.14185E+00 24096   0.103E+01    0.238E+01
DAV:   7    -0.266335636080E+03    0.44877E+02   -0.13362E+01 22968   0.673E+01    0.159E+01
DAV:   8    -0.262197036480E+03    0.41386E+01   -0.19966E+01 25288   0.514E+01    0.102E+01
DAV:   9    -0.262541925830E+03   -0.34489E+00   -0.30939E+00 21392   0.116E+01    0.908E+00
DAV:  10    -0.262344336066E+03    0.19759E+00   -0.18149E+00 25056   0.178E+01    0.273E+00
DAV:  11    -0.262231085161E+03    0.11325E+00   -0.32339E-01 23512   0.769E+00    0.141E+00
DAV:  12    -0.262217317408E+03    0.13768E-01   -0.23136E-01 24952   0.462E+00    0.619E-01
DAV:  13    -0.262219081198E+03   -0.17638E-02   -0.32493E-02 23912   0.204E+00    0.274E-01
DAV:  14    -0.262219916746E+03   -0.83555E-03   -0.65398E-03 23272   0.107E+00    0.181E-01
DAV:  15    -0.262220154779E+03   -0.23803E-03   -0.12894E-03 23080   0.369E-01    0.916E-02
DAV:  16    -0.262220250410E+03   -0.95631E-04   -0.25258E-04 22776   0.150E-01    0.393E-02
DAV:  17    -0.262220260655E+03   -0.10245E-04   -0.95531E-05 23104   0.952E-02    0.238E-02
DAV:  18    -0.262220257476E+03    0.31788E-05   -0.87084E-06 11368   0.480E-02
   1 F= -.26222026E+03 E0= -.26222026E+03  d E =-.572769E-76  mag=     2.0000
  in kB     197.84988   197.25746   197.77500    -0.00000     0.00000     0.08149
  external pressure =      197.63 kB  Pullay stress =        0.00 kB

P1 at 20 GPa, as DFT relaxed it:
P1; a 5.473, b 6.838, c 9.140, α 70.5, β 84.5, γ 87.1
Li 0.113 0.640 0.066
Li 0.203 0.711 0.401
Li 0.647 0.688 0.232
Li 0.718 0.297 0.226
Pb 0.581 0.064 0.933
Pb 0.192 0.437 0.730
Pb 0.725 0.292 0.553
Pb 0.641 0.585 0.931
Pb 0.118 0.918 0.740
Pb 0.666 0.788 0.520
Xe 0.064 0.045 0.141
Xe 0.250 0.301 0.332
O 0.394 0.177 0.695
O 0.284 0.254 0.977
O 0.458 0.507 0.165
O 0.961 0.453 0.248
O 0.977 0.526 0.541
O 0.910 0.173 0.779
O 0.796 0.796 0.024
O 0.575 0.482 0.752
O 0.517 0.560 0.442
O 0.277 0.777 0.586
O 0.336 0.828 0.931
O 0.366 0.911 0.216
O 0.883 0.827 0.306
O 0.022 0.107 0.494
O 0.036 0.587 0.879
O 0.749 0.241 0.047
O 0.733 0.872 0.709
O 0.581 0.130 0.413
Li has 4 to 6 O at 1.79–2.28 Å; Pb has 6 or 7 O at 2.05–2.46 Å; Xe has 4 O at 1.92–2.19 Å; Xe–Xe contacts of 3.12 Å.

VASP's OSZICAR for P1 at 20 GPa, and the stress from its OUTCAR, to which the script adds a correction for the finite basis (the Pulay stress):
       N       E                     dE             d eps       ncg     rms          rms(c)
DAV:   1    -0.520850705896E+03   -0.52085E+03   -0.46088E+00 10672   0.182E+01    0.231E+00
DAV:   2    -0.520857205629E+03   -0.64997E-02   -0.70914E-01 13712   0.592E+00    0.153E+00
DAV:   3    -0.520857965262E+03   -0.75963E-03   -0.77719E-02 13104   0.197E+00    0.659E-01
DAV:   4    -0.520858223004E+03   -0.25774E-03   -0.98560E-03 12800   0.120E+00    0.233E-01
DAV:   5    -0.520858069335E+03    0.15367E-03   -0.10711E-03 14024   0.394E-01    0.554E-02
DAV:   6    -0.520858039340E+03    0.29995E-04   -0.24208E-04 13360   0.130E-01    0.262E-02
DAV:   7    -0.520858027934E+03    0.11405E-04   -0.24513E-05  6624   0.536E-02    0.846E-03
DAV:   8    -0.520858025296E+03    0.26382E-05   -0.79569E-06  5784   0.234E-02
   1 F= -.52085803E+03 E0= -.52085803E+03  d E =-.341854E-99
  in kB     198.21360   197.93818   198.30334    -0.22437    -0.15260     0.02061
  external pressure =      198.15 kB  Pullay stress =        0.00 kB

P2 at 20 GPa, as DFT relaxed it:
P1; a 3.192, b 5.563, c 8.957, α 96.2, β 94.0, γ 90.9
Li 0.355 0.117 0.921
Li 0.546 0.747 0.761
Pb 0.008 0.612 0.047
Pb 0.549 0.171 0.237
Pb 0.092 0.698 0.432
Xe 0.865 0.235 0.656
O 0.076 0.320 0.379
O 0.895 0.234 0.038
O 0.161 0.451 0.812
O 0.063 0.955 0.744
O 0.594 0.970 0.467
O 0.050 0.910 0.229
O 0.504 0.809 0.970
O 0.528 0.560 0.222
O 0.633 0.568 0.577
Li has 4 or 5 O at 1.87–2.15 Å; Pb has 7 O at 2.08–2.48 Å (uncounted ones from 2.55); Xe has 4 O at 1.92–2.24 Å.

VASP's OSZICAR for P2 at 20 GPa, and the stress from its OUTCAR, to which the script adds a correction for the finite basis (the Pulay stress):
       N       E                     dE             d eps       ncg     rms          rms(c)
DAV:   1    -0.260075071195E+03   -0.26008E+03   -0.21884E+00  9920   0.167E+01    0.187E+00
DAV:   2    -0.260045677816E+03    0.29393E-01   -0.28806E-01 11760   0.626E+00    0.110E+00
DAV:   3    -0.260048158329E+03   -0.24805E-02   -0.45675E-02 11824   0.191E+00    0.621E-01
DAV:   4    -0.260048972870E+03   -0.81454E-03   -0.59645E-03 11664   0.939E-01    0.173E-01
DAV:   5    -0.260048982624E+03   -0.97543E-05   -0.63753E-04 12384   0.414E-01    0.473E-02
DAV:   6    -0.260048969912E+03    0.12712E-04   -0.15813E-04 11992   0.147E-01    0.240E-02
DAV:   7    -0.260048963431E+03    0.64813E-05   -0.31782E-05 10288   0.649E-02    0.970E-03
DAV:   8    -0.260048960353E+03    0.30779E-05   -0.61864E-06  4944   0.370E-02
   1 F= -.26004896E+03 E0= -.26004896E+03  d E =-.125082E-32
  in kB     197.41884   197.37741   197.52269    -0.01634     0.05053     0.17162
  external pressure =      197.44 kB  Pullay stress =        0.00 kB

Xe at 20 GPa, as DFT relaxed it:
P63/mmc; a 3.498, b 3.498, c 5.716, α 90.0, β 90.0, γ 120.0
Xe 2d 0.333 0.667 0.750
Xe has 12 neighbours at 3.50 Å.

VASP's OSZICAR for Xe at 20 GPa, and the stress from its OUTCAR, to which the script adds a correction for the finite basis (the Pulay stress):
       N       E                     dE             d eps       ncg     rms          rms(c)
DAV:   1    -0.451710835279E+02   -0.45171E+02   -0.45035E-01  3760   0.327E+00    0.671E-01
DAV:   2    -0.451716128193E+02   -0.52929E-03   -0.61057E-03  3992   0.378E-01    0.431E-01
DAV:   3    -0.451719685485E+02   -0.35573E-03   -0.99962E-04  3776   0.170E-01    0.252E-02
DAV:   4    -0.451719637131E+02    0.48354E-05   -0.47255E-05  4000   0.280E-02    0.164E-02
DAV:   5    -0.451719759876E+02   -0.12275E-04   -0.82814E-06  3888   0.146E-02    0.157E-03
DAV:   6    -0.451719756365E+02    0.35109E-06   -0.11715E-07  3104   0.174E-03
   1 F= -.45171976E+02 E0= -.45171976E+02  d E =-.534133E-12
  in kB     199.60166   199.60166   200.28471     0.00000     0.00000     0.00000
  external pressure =      199.83 kB  Pullay stress =        0.00 kB

PbO2 at 20 GPa, as DFT relaxed it:
Pbca; a 5.107, b 10.114, c 5.250, α 90.0, β 90.0, γ 90.0
Pb 8c 0.767 0.383 0.470
O 8c 0.671 0.304 0.103
O 8c 0.998 0.475 0.762
Pb has 7 O at 2.07–2.25 Å.

VASP's OSZICAR for PbO2 at 20 GPa, and the stress from its OUTCAR, to which the script adds a correction for the finite basis (the Pulay stress):
       N       E                     dE             d eps       ncg     rms          rms(c)
DAV:   1    -0.558788256687E+03   -0.55879E+03   -0.41353E+00  6704   0.192E+01    0.194E+00
DAV:   2    -0.558767861787E+03    0.20395E-01   -0.49143E-01  8272   0.566E+00    0.105E+00
DAV:   3    -0.558769843403E+03   -0.19816E-02   -0.95339E-02  8035   0.227E+00    0.474E-01
DAV:   4    -0.558769946956E+03   -0.10355E-03   -0.11089E-02  8984   0.121E+00    0.187E-01
DAV:   5    -0.558769869536E+03    0.77420E-04   -0.14330E-03  8838   0.376E-01    0.290E-02
DAV:   6    -0.558769877750E+03   -0.82142E-05   -0.22873E-04  8112   0.126E-01    0.128E-02
DAV:   7    -0.558769874414E+03    0.33369E-05   -0.14548E-05  3912   0.500E-02
   1 F= -.55876987E+03 E0= -.55876987E+03  d E =-.168798E-07
  in kB     197.67945   196.12998   198.50249     0.00000     0.00000     0.00000
  external pressure =      197.44 kB  Pullay stress =        0.00 kB

O at 20 GPa, as DFT relaxed it:
C2/m; a 7.360, b 5.282, c 3.629, α 90.0, β 114.6, γ 90.0
O 8j 0.036 0.769 0.681
O 4i 0.833 0.500 0.677
O 4i 0.760 0.500 0.313
O–O contacts of 1.20 Å.

VASP's OSZICAR for O at 20 GPa, and the stress from its OUTCAR, to which the script adds a correction for the finite basis (the Pulay stress):
       N       E                     dE             d eps       ncg     rms          rms(c)
DAV:   1    -0.444635167865E+02   -0.44464E+02   -0.10964E+00 17162   0.187E+01    0.167E+00
DAV:   2    -0.445603554093E+02   -0.96839E-01   -0.10878E-01 22602   0.924E+00    0.350E+00
DAV:   3    -0.444395222270E+02    0.12083E+00   -0.34168E-02 23438   0.593E+00    0.373E-01
DAV:   4    -0.444433921631E+02   -0.38699E-02   -0.19620E-02 22228   0.130E+00    0.338E-01
DAV:   5    -0.444425524266E+02    0.83974E-03   -0.65512E-04 21966   0.704E-01    0.552E-02
DAV:   6    -0.444425769694E+02   -0.24543E-04   -0.22775E-04 21658   0.123E-01    0.120E-02
DAV:   7    -0.444425769651E+02    0.42846E-08   -0.19982E-06 11256   0.271E-02
   1 F= -.44442577E+02 E0= -.44442547E+02  d E =-.607454E-04
  in kB     197.74460   195.90638   196.54268    -0.00000    -0.00000     0.18322
  external pressure =      196.73 kB  Pullay stress =        0.00 kB

Li2PbO3 at 20 GPa, as DFT relaxed it:
C2; a 8.765, b 5.059, c 10.300, α 90.0, β 106.9, γ 90.0
Li 4c 0.958 0.376 0.375
Li 4c 0.879 0.704 0.154
Li 4c 0.776 0.868 0.346
Li 4c 0.039 0.211 0.125
Pb 4c 0.706 0.209 0.117
Pb 4c 0.125 0.880 0.383
O 4c 0.749 0.544 0.250
O 4c 0.343 0.862 0.999
O 4c 0.080 0.541 0.249
O 4c 0.843 0.227 0.503
O 2b 0.000 0.689 0.500
O 4c 0.913 0.040 0.251
O 2a 0.000 0.899 0.000
Li has 4 or 6 O at 1.89–2.26 Å (uncounted ones from 2.31); Pb has 6 O at 2.09–2.16 Å.

VASP's OSZICAR for Li2PbO3 at 20 GPa, and the stress from its OUTCAR, to which the script adds a correction for the finite basis (the Pulay stress):
       N       E                     dE             d eps       ncg     rms          rms(c)
DAV:   1    -0.361305311990E+03   -0.36131E+03   -0.30347E+00 12104   0.167E+01    0.286E+00
DAV:   2    -0.361274779757E+03    0.30532E-01   -0.28955E-01 14976   0.522E+00    0.174E+00
DAV:   3    -0.361277022301E+03   -0.22425E-02   -0.62179E-02 14216   0.178E+00    0.530E-01
DAV:   4    -0.361276924363E+03    0.97938E-04   -0.13671E-02 14480   0.160E+00    0.205E-01
DAV:   5    -0.361276520445E+03    0.40392E-03   -0.16227E-03 15232   0.552E-01    0.307E-02
DAV:   6    -0.361276497389E+03    0.23057E-04   -0.27148E-04 14568   0.184E-01    0.144E-02
DAV:   7    -0.361276487320E+03    0.10069E-04   -0.21463E-05  8328   0.582E-02    0.676E-03
DAV:   8    -0.361276475732E+03    0.11587E-04   -0.62022E-06  6472   0.228E-02    0.261E-03
DAV:   9    -0.361276472856E+03    0.28760E-05   -0.22612E-06  6112   0.212E-02
   1 F= -.36127647E+03 E0= -.36127647E+03  d E =-.298915E-59
  in kB     196.37298   196.37749   197.61307    -0.00000    -0.00000    -0.55083
  external pressure =      196.79 kB  Pullay stress =        0.00 kB
